# More states and competing phases in DFT: BeXe5Cl12

DFT here is VASP in r²SCAN+rVV10.

S1996, as DFT relaxed it:
P1; a 4.197, b 4.207, c 35.941, α 90.8, β 90.8, γ 99.4
Be 0.758 0.683 0.291
Xe 0.135 0.069 0.098
Xe 0.196 0.157 0.577
Xe 0.035 0.982 0.403
Xe 0.963 0.910 0.924
Xe 0.077 0.037 0.751
Cl 0.685 0.625 0.030
Cl 0.409 0.351 0.992
Cl 0.714 0.642 0.166
Cl 0.446 0.372 0.203
Cl 0.015 0.939 0.260
Cl 0.516 0.445 0.324
Cl 0.478 0.429 0.471
Cl 0.754 0.707 0.509
Cl 0.772 0.734 0.644
Cl 0.506 0.469 0.682
Cl 0.653 0.609 0.819
Cl 0.388 0.341 0.856
Be has 2 Cl at 1.80 Å; Xe has 6 or 8 Cl at 3.39–4.06 Å; Cl–Cl contacts of 2.00 Å.

The relaxation of S1996 on the coarser k-mesh, printed by the script:
step   energy/eV  volume/Å³  force/(eV/Å)  pressure/GPa  cycles
   1  -195.85614    645.476         0.159        -0.058       8
   2  -195.86788    632.614         0.162         0.059       9
   3  -195.88004    626.991        0.0845         0.117      11
   4  -195.89191    626.783        0.0266         0.012      10
   5  -195.89248    626.977        0.0376             0      10
   6  -195.89467    625.943        0.0192         0.033       9

VASP's OSZICAR for S1996, on the final 6×6×1 k-mesh:
       N       E                     dE             d eps       ncg     rms          rms(c)
DAV:   1    -0.195914216634E+03   -0.19591E+03   -0.30523E+00  3470   0.762E+00    0.277E+00
DAV:   2    -0.195899710507E+03    0.14506E-01   -0.87171E-02  4242   0.102E+00    0.166E+00
DAV:   3    -0.195897268400E+03    0.24421E-02   -0.35654E-02  4100   0.591E-01    0.310E-01
DAV:   4    -0.195897631379E+03   -0.36298E-03   -0.47262E-03  4088   0.220E-01    0.128E-01
DAV:   5    -0.195897534566E+03    0.96813E-04   -0.29246E-04  4282   0.577E-02    0.797E-02
DAV:   6    -0.195897534341E+03    0.22517E-06   -0.12969E-04  4106   0.367E-02    0.156E-02
DAV:   7    -0.195897539620E+03   -0.52796E-05   -0.20129E-05  3992   0.140E-02
   1 F= -.19589754E+03 E0= -.19589754E+03  d E =-.592619E-20

S460, as DFT relaxed it:
P1; a 11.862, b 12.129, c 14.397, α 97.9, β 96.9, γ 104.7
Be 0.049 0.045 0.024
Be 0.144 0.146 0.196
Be 0.910 0.946 0.868
Xe 0.615 0.862 0.194
Xe 0.151 0.351 0.763
Xe 0.368 0.617 0.981
Xe 0.855 0.189 0.389
Xe 0.245 0.828 0.170
Xe 0.798 0.161 0.673
Xe 0.434 0.139 0.706
Xe 0.649 0.480 0.285
Xe 0.211 0.763 0.446
Xe 0.073 0.031 0.561
Xe 0.012 0.553 0.964
Xe 0.418 0.961 0.940
Xe 0.145 0.733 0.730
Xe 0.731 0.253 0.949
Xe 0.933 0.817 0.269
Cl 0.634 0.174 0.152
Cl 0.793 0.444 0.731
Cl 0.198 0.334 0.220
Cl 0.614 0.743 0.454
Cl 0.678 0.776 0.920
Cl 0.283 0.375 0.522
Cl 0.613 0.858 0.692
Cl 0.398 0.064 0.409
Cl 0.743 0.595 0.069
Cl 0.886 0.671 0.505
Cl 0.467 0.361 0.078
Cl 0.910 0.397 0.197
Cl 0.380 0.294 0.946
Cl 0.529 0.002 0.463
Cl 0.435 0.816 0.672
Cl 0.913 0.515 0.509
Cl 0.648 0.539 0.938
Cl 0.029 0.534 0.278
Cl 0.220 0.100 0.084
Cl 0.971 0.091 0.137
Cl 0.991 0.875 0.966
Cl 0.867 0.875 0.739
Cl 0.193 0.137 0.325
Cl 0.000 0.115 0.909
Cl 0.392 0.551 0.387
Cl 0.521 0.318 0.492
Cl 0.375 0.617 0.268
Cl 0.446 0.593 0.722
Cl 0.487 0.451 0.755
Cl 0.603 0.485 0.540
Cl 0.740 0.950 0.929
Cl 0.151 0.451 0.519
Cl 0.162 0.390 0.097
Cl 0.529 0.141 0.249
Cl 0.763 0.873 0.485
Cl 0.810 0.615 0.742
Be has 3 or 4 Cl at 1.89–2.17 Å; Xe has 0 to 11 Cl at 3.37–4.56 Å; Cl–Cl contacts of 2.00–2.03 Å.

The relaxation of S460 on the coarser k-mesh, printed by the script:
step   energy/eV  volume/Å³  force/(eV/Å)  pressure/GPa  cycles
   1  -589.18929   2024.004        0.3491         0.018      10
   2  -589.23171   1983.791        0.3496         0.124       9
   3  -589.32311   1966.931         0.209         0.095      10
   4  -589.33684   1945.504        0.1959         0.078      10
   5  -589.36496   1943.437        0.0954          0.04      12
   6  -589.37438   1955.604        0.1713        -0.018      11
   7  -589.38215   1959.147        0.2317         -0.01      11
   8   -589.3713   1948.099        0.3698         0.064      10
   9  -589.35931    1940.41        0.1614         0.115      10
  10   -589.4076   1948.152        0.0849         0.051      12
  11  -589.40116   1945.519         0.105         0.061      12
  12  -589.41603   1950.313         0.058         0.049      10
  13  -589.41166   1949.825        0.1627         0.044      12
  14  -589.41762   1950.038        0.0658         0.046      10
  15  -589.41742   1949.493        0.1165         0.045      11
  16  -589.41898   1950.105        0.0289         0.045      11
  17  -589.31864   1950.105        0.1167         0.056      10
  18  -589.31111   1989.362        0.1146        -0.058       9
  19  -589.33849   1958.518        0.0368         0.052      10

VASP's OSZICAR for S460, on the final 2×2×2 k-mesh:
       N       E                     dE             d eps       ncg     rms          rms(c)
DAV:   1    -0.589396893386E+03   -0.58940E+03   -0.93715E+00  4110   0.765E+00    0.486E+00
DAV:   2    -0.589344893635E+03    0.52000E-01   -0.28558E-01  4920   0.115E+00    0.295E+00
DAV:   3    -0.589338107534E+03    0.67861E-02   -0.14593E-01  4800   0.756E-01    0.594E-01
DAV:   4    -0.589339655770E+03   -0.15482E-02   -0.28630E-02  4695   0.335E-01    0.307E-01
DAV:   5    -0.589338957079E+03    0.69869E-03   -0.22147E-03  4920   0.960E-02    0.204E-01
DAV:   6    -0.589338848225E+03    0.10885E-03   -0.12051E-03  4980   0.639E-02    0.474E-02
DAV:   7    -0.589338854550E+03   -0.63242E-05   -0.25438E-04  4980   0.307E-02    0.350E-02
DAV:   8    -0.589338846147E+03    0.84026E-05   -0.41475E-05  4350   0.142E-02
   1 F= -.58933885E+03 E0= -.58933885E+03  d E =-.165835E-17

S500, as DFT relaxed it:
P1; a 8.604, b 11.708, c 13.409, α 80.1, β 73.0, γ 88.9
Be 0.933 0.861 0.483
Be 0.205 0.818 0.529
Xe 0.191 0.015 0.093
Xe 0.905 0.213 0.593
Xe 0.233 0.465 0.420
Xe 0.729 0.914 0.088
Xe 0.301 0.395 0.996
Xe 0.682 0.512 0.493
Xe 0.832 0.288 0.017
Xe 0.413 0.764 0.921
Xe 0.457 0.164 0.520
Xe 0.950 0.661 0.919
Cl 0.972 0.692 0.246
Cl 0.933 0.308 0.282
Cl 0.052 0.114 0.844
Cl 0.483 0.103 0.803
Cl 0.086 0.568 0.169
Cl 0.655 0.576 0.210
Cl 0.614 0.167 0.883
Cl 0.828 0.895 0.735
Cl 0.122 0.968 0.469
Cl 0.316 0.783 0.277
Cl 0.266 0.544 0.693
Cl 0.844 0.462 0.739
Cl 0.411 0.776 0.397
Cl 0.815 0.873 0.380
Cl 0.017 0.711 0.543
Cl 0.211 0.372 0.728
Cl 0.522 0.515 0.129
Cl 0.479 0.102 0.239
Cl 0.728 0.902 0.617
Cl 0.322 0.807 0.632
Cl 0.876 0.137 0.317
Cl 0.302 0.215 0.271
Cl 0.165 0.988 0.769
Cl 0.663 0.572 0.773
Be has 4 Cl at 1.91–2.24 Å; Xe has 6 to 11 Cl at 3.42–4.53 Å; Cl–Cl contacts of 2.00–2.01 Å.

The relaxation of S500 on the coarser k-mesh, printed by the script:
step   energy/eV  volume/Å³  force/(eV/Å)  pressure/GPa  cycles
   1  -392.79265   1314.777        0.2681         0.033       8
   2  -392.81823   1288.655        0.2693         0.143       9
   3  -392.84959   1262.878         0.079         0.102      10
   4  -392.85907   1268.356        0.0631         0.029      10
   5  -392.86163   1275.883        0.0587         0.014      10
   6  -392.86678   1275.101        0.0458         0.044      11
   7  -392.87037    1271.33        0.0435         0.057      10
   8   -392.8727   1271.773        0.0259         0.045      11

VASP's OSZICAR for S500, on the final 3×2×2 k-mesh:
       N       E                     dE             d eps       ncg     rms          rms(c)
DAV:   1    -0.392930957612E+03   -0.39293E+03   -0.65499E+00  2760   0.791E+00    0.408E+00
DAV:   2    -0.392882975199E+03    0.47982E-01   -0.24772E-01  3216   0.142E+00    0.245E+00
DAV:   3    -0.392869328314E+03    0.13647E-01   -0.12643E-01  3104   0.926E-01    0.631E-01
DAV:   4    -0.392872778457E+03   -0.34501E-02   -0.39107E-02  3104   0.444E-01    0.335E-01
DAV:   5    -0.392871979783E+03    0.79867E-03   -0.17701E-03  3296   0.111E-01    0.212E-01
DAV:   6    -0.392871777582E+03    0.20220E-03   -0.17393E-03  3224   0.921E-02    0.431E-02
DAV:   7    -0.392871794809E+03   -0.17227E-04   -0.25478E-04  3192   0.369E-02    0.426E-02
DAV:   8    -0.392871789485E+03    0.53244E-05   -0.19959E-05  2200   0.128E-02
   1 F= -.39287179E+03 E0= -.39287179E+03  d E =-.128973E-12

S700, as DFT relaxed it:
P1; a 11.991, b 12.411, c 13.792, α 96.0, β 93.4, γ 99.1
Be 0.025 0.015 0.995
Be 0.092 0.119 0.167
Be 0.907 0.937 0.834
Xe 0.642 0.844 0.172
Xe 0.108 0.398 0.785
Xe 0.359 0.667 0.941
Xe 0.804 0.090 0.383
Xe 0.300 0.862 0.196
Xe 0.789 0.185 0.684
Xe 0.447 0.209 0.737
Xe 0.706 0.520 0.229
Xe 0.258 0.716 0.446
Xe 0.105 0.102 0.573
Xe 0.054 0.579 0.063
Xe 0.457 0.009 0.961
Xe 0.194 0.850 0.726
Xe 0.753 0.264 0.003
Xe 0.977 0.815 0.299
Cl 0.551 0.213 0.218
Cl 0.759 0.453 0.723
Cl 0.210 0.374 0.215
Cl 0.590 0.696 0.464
Cl 0.671 0.798 0.902
Cl 0.325 0.335 0.468
Cl 0.641 0.885 0.666
Cl 0.359 0.040 0.480
Cl 0.787 0.578 0.978
Cl 0.925 0.647 0.525
Cl 0.432 0.321 0.054
Cl 0.916 0.358 0.360
Cl 0.310 0.353 0.961
Cl 0.519 0.034 0.451
Cl 0.471 0.877 0.660
Cl 0.018 0.556 0.596
Cl 0.622 0.573 0.942
Cl 0.001 0.498 0.323
Cl 0.182 0.073 0.053
Cl 0.934 0.042 0.114
Cl 0.984 0.857 0.933
Cl 0.878 0.880 0.701
Cl 0.150 0.115 0.296
Cl 0.982 0.095 0.879
Cl 0.400 0.488 0.308
Cl 0.591 0.294 0.484
Cl 0.416 0.604 0.217
Cl 0.440 0.631 0.676
Cl 0.441 0.477 0.707
Cl 0.617 0.458 0.489
Cl 0.743 0.956 0.901
Cl 0.198 0.415 0.502
Cl 0.063 0.286 0.144
Cl 0.391 0.173 0.258
Cl 0.740 0.774 0.433
Cl 0.762 0.615 0.723
Be has 4 Cl at 1.89–2.26 Å; Xe has 0 to 11 Cl at 3.35–4.62 Å; Cl–Cl contacts of 1.99–2.05 Å.

The relaxation of S700 on the coarser k-mesh, printed by the script:
step   energy/eV  volume/Å³  force/(eV/Å)  pressure/GPa  cycles
   1  -588.69768   2079.874        0.2554         0.016      10
   2  -588.73682   2038.549         0.257         0.109      10
   3  -588.83019   2012.877         0.179         0.102      10
   4  -588.86256   2000.118        0.1562         0.087      10
   5  -588.84634   1990.707        0.3493         0.038      10
   6  -588.87506   2005.306        0.1527         0.014      10
   7  -588.85259   2014.586        0.3005        -0.044      11
   8  -588.88276   2008.432        0.1792         0.037      12
   9  -588.87905   2009.012        0.2377          0.05      10
  10  -588.89624   2006.843        0.1177         0.031      12
  11  -588.88954   2006.138        0.1956          0.04      11
  12  -588.90107   2007.975        0.1264         0.032      12
  13  -588.90221   2007.048        0.1836         0.047      12
  14  -588.90472   2006.716        0.1501         0.058      11
  15   -588.9046   2008.302        0.1233         0.015      11
  16  -588.90953   2008.781        0.0884         0.036      11
  17  -588.90883    2009.07         0.194         0.031      12
  18  -588.91266   2008.236        0.0396         0.039      10
  19  -588.80558   2008.236        0.1224         0.056      10
  20   -588.7998   2048.668         0.116        -0.044       9
  21  -588.82573   2020.686        0.0607         0.038      10
  22  -588.83315   2026.038        0.0775         0.043      10
  23  -588.84038   2029.573        0.0936         0.024      10
  24  -588.84918   2030.025        0.1337         0.008      10
  25   -588.8563   2028.625        0.1071          0.03      12
  26  -588.86248   2028.519        0.1845         0.012      10
  27  -588.86591   2027.746        0.2177         0.088      10
  28  -588.87458   2031.333        0.2316         0.069      10
  29  -588.87013   2038.407        0.4126         0.013      10
  30  -588.87775   2038.624        0.2953             0      10
  31  -588.86895   2037.454        0.6323         0.049      10
  32  -588.88534   2034.217        0.3505         0.031      10
  33  -588.89226   2035.734        0.2625        -0.006      10
  34  -588.88741   2035.691         0.296         0.059      12
  35  -588.89443   2036.236        0.3253         0.027      11
  36   -588.8958   2032.971        0.2979         0.091      12
  37   -588.9422   2032.971        0.3619         0.079      11
  38  -588.92118   2073.896        0.3629        -0.018       9
  39  -588.96925   2017.735        0.1019         0.059      10
  40  -588.98316   2010.489        0.1208          0.03      12
  41  -588.99795   2007.368        0.1458         0.012      12
  42  -589.01293   2004.902        0.1686        -0.003      12
  43  -589.03064   2002.531        0.2148        -0.008      12
  44  -589.04425   2001.865        0.1748        -0.012      12
  45  -589.05506   2003.133        0.2279        -0.003      12
  46  -589.05672    2004.01        0.3356         0.048      12
  47  -589.07245    2003.02        0.1796         0.035      12
  48  -589.05485   1997.939        0.5019         0.099      10
  49   -589.0795    1990.82        0.3461         0.003      12
  50  -589.08297   1986.024        0.2835         0.114      10
  51  -589.09167   1994.092        0.2736         0.048      10
  52  -589.09828   1995.005        0.1402         0.033      12
  53   -589.1074   1992.194        0.1368          0.04      10
  54  -589.10699   1988.215        0.2391         0.055      11
  55  -589.11802   1988.379        0.1212         0.038      12
  56  -589.12272   1991.238        0.1929         0.049      10
  57  -589.12849   1989.825        0.1907         0.013      12
  58  -589.12834   1986.868        0.2414         0.044      12
  59  -589.13906    1989.44        0.1337          0.03      11
  60  -589.14082   1987.219        0.1382         0.032      12
  61   -589.1426   1987.971        0.2318         0.054      12
  62  -589.14422   1988.921        0.1412         0.048      11
  63  -589.14645   1987.641        0.1164         0.023      12
  64  -589.14821   1987.002        0.0538         0.046      12
  65  -589.15021   1986.616        0.0537         0.045      12
  66  -589.15028   1986.623        0.0962         0.042      11
  67  -589.15167   1986.901        0.0622         0.039      11
  68  -589.15096   1986.034         0.106         0.048      12
  69  -589.15272   1986.745        0.0331         0.051      11
  70  -589.00615   1986.745         0.194         0.077      11
  71  -589.00485   2026.743        0.1914         -0.03      11
  72  -589.02527   2004.222        0.0434         0.046      10
  73   -589.0308   2009.207        0.0298         0.045      10

VASP's OSZICAR for S700, on the final 2×2×2 k-mesh:
       N       E                     dE             d eps       ncg     rms          rms(c)
DAV:   1    -0.589094880421E+03   -0.58909E+03   -0.94097E+00  4125   0.768E+00    0.485E+00
DAV:   2    -0.589041485522E+03    0.53395E-01   -0.34787E-01  4935   0.127E+00    0.297E+00
DAV:   3    -0.589029143068E+03    0.12342E-01   -0.15834E-01  4785   0.824E-01    0.714E-01
DAV:   4    -0.589032111583E+03   -0.29685E-02   -0.38516E-02  4905   0.382E-01    0.344E-01
DAV:   5    -0.589031169375E+03    0.94221E-03   -0.24237E-03  5025   0.106E-01    0.222E-01
DAV:   6    -0.589030869100E+03    0.30028E-03   -0.17603E-03  4830   0.799E-02    0.501E-02
DAV:   7    -0.589030853247E+03    0.15853E-04   -0.32519E-04  5025   0.353E-02    0.480E-02
DAV:   8    -0.589030834635E+03    0.18612E-04   -0.48438E-05  4275   0.156E-02    0.301E-02
DAV:   9    -0.589030809953E+03    0.24682E-04   -0.33164E-05  4320   0.189E-02    0.901E-03
DAV:  10    -0.589030801485E+03    0.84688E-05   -0.37546E-05  3885   0.138E-02
   1 F= -.58903080E+03 E0= -.58903080E+03  d E =-.269501E-13

S1000, as DFT relaxed it:
P1; a 9.962, b 11.379, c 12.790, α 66.1, β 82.0, γ 82.4
Be 0.302 0.710 0.390
Be 0.342 0.923 0.397
Xe 0.012 0.249 0.931
Xe 0.634 0.414 0.428
Xe 0.528 0.755 0.124
Xe 0.004 0.300 0.575
Xe 0.929 0.651 0.853
Xe 0.413 0.152 0.009
Xe 0.520 0.771 0.773
Xe 0.976 0.198 0.286
Xe 0.858 0.708 0.512
Xe 0.384 0.160 0.692
Cl 0.215 0.408 0.110
Cl 0.141 0.795 0.065
Cl 0.591 0.317 0.171
Cl 0.708 0.981 0.224
Cl 0.267 0.557 0.383
Cl 0.199 0.880 0.323
Cl 0.706 0.452 0.057
Cl 0.881 0.914 0.158
Cl 0.283 0.515 0.792
Cl 0.124 0.852 0.654
Cl 0.627 0.413 0.691
Cl 0.708 0.061 0.892
Cl 0.341 0.537 0.002
Cl 0.223 0.927 0.918
Cl 0.658 0.423 0.839
Cl 0.888 0.995 0.837
Cl 0.448 0.748 0.460
Cl 0.427 0.082 0.326
Cl 0.880 0.578 0.177
Cl 0.643 0.045 0.488
Cl 0.226 0.510 0.649
Cl 0.247 0.981 0.533
Cl 0.029 0.584 0.266
Cl 0.768 0.028 0.604
Be has 3 or 4 Cl at 1.85–2.16 Å; Xe has 0 to 11 Cl at 3.25–4.32 Å; Cl–Cl contacts of 2.00–2.04 Å.

The relaxation of S1000 on the coarser k-mesh, printed by the script:
step   energy/eV  volume/Å³  force/(eV/Å)  pressure/GPa  cycles
   1  -392.58781   1357.158        0.4826         0.018      10
   2  -392.62095   1330.194         0.485         0.122       9
   3  -392.68786   1316.175        0.2359         0.111      10
   4  -392.68326   1296.713        0.1568         0.116      10
   5  -392.70492   1301.217        0.0911         0.028      10
   6  -392.70974   1305.023        0.1078         0.004      10
   7  -392.71439   1308.093        0.0402         0.043      11

VASP's OSZICAR for S1000, on the final 3×3×2 k-mesh:
       N       E                     dE             d eps       ncg     rms          rms(c)
DAV:   1    -0.392768801164E+03   -0.39277E+03   -0.63708E+00  3416   0.784E+00    0.403E+00
DAV:   2    -0.392726798968E+03    0.42002E-01   -0.22218E-01  4000   0.132E+00    0.241E+00
DAV:   3    -0.392717730153E+03    0.90688E-02   -0.11552E-01  3912   0.882E-01    0.573E-01
DAV:   4    -0.392719927515E+03   -0.21974E-02   -0.32107E-02  3848   0.429E-01    0.321E-01
DAV:   5    -0.392719389133E+03    0.53838E-03   -0.20537E-03  3992   0.113E-01    0.198E-01
DAV:   6    -0.392719291429E+03    0.97703E-04   -0.11188E-03  3984   0.724E-02    0.433E-02
DAV:   7    -0.392719295786E+03   -0.43568E-05   -0.14889E-04  3912   0.317E-02    0.333E-02
DAV:   8    -0.392719292419E+03    0.33677E-05   -0.37805E-05  3464   0.165E-02
   1 F= -.39271929E+03 E0= -.39271929E+03  d E =-.130814E-17

S1500, as DFT relaxed it:
P1; a 9.433, b 10.983, c 13.329, α 84.7, β 83.1, γ 76.1
Be 0.895 0.083 0.232
Be 0.937 0.906 0.112
Xe 0.184 0.361 0.157
Xe 0.040 0.861 0.490
Xe 0.360 0.007 0.289
Xe 0.724 0.587 0.154
Xe 0.880 0.333 0.931
Xe 0.188 0.879 0.766
Xe 0.585 0.861 0.532
Xe 0.439 0.873 0.997
Xe 0.697 0.474 0.628
Xe 0.418 0.516 0.907
Cl 0.038 0.052 0.111
Cl 0.430 0.149 0.785
Cl 0.389 0.213 0.516
Cl 0.009 0.215 0.508
Cl 0.229 0.221 0.851
Cl 0.582 0.209 0.430
Cl 0.100 0.233 0.632
Cl 0.419 0.665 0.375
Cl 0.800 0.140 0.774
Cl 0.925 0.558 0.362
Cl 0.091 0.731 0.111
Cl 0.815 0.931 0.251
Cl 0.083 0.518 0.456
Cl 0.228 0.701 0.225
Cl 0.865 0.219 0.312
Cl 0.856 0.879 0.996
Cl 0.493 0.476 0.389
Cl 0.561 0.169 0.031
Cl 0.803 0.640 0.849
Cl 0.086 0.554 0.725
Cl 0.626 0.235 0.148
Cl 0.766 0.808 0.771
Cl 0.274 0.508 0.634
Cl 0.726 0.061 0.668
Be has 3 or 4 Cl at 1.87–2.11 Å; Xe has 0 to 11 Cl at 3.31–4.47 Å; Cl–Cl contacts of 2.00–2.07 Å.

The relaxation of S1500 on the coarser k-mesh, printed by the script:
step   energy/eV  volume/Å³  force/(eV/Å)  pressure/GPa  cycles
   1  -392.35988   1380.986        0.5869          0.03      10
   2  -392.38769   1353.548        0.5899         0.131       9
   3  -392.46465   1343.441        0.3311         0.088      10
   4  -392.47644   1332.817        0.1846          0.08      10
   5  -392.48373    1335.73         0.137         0.005      10
   6  -392.48028   1341.149        0.3313        -0.013      10
   7  -392.48729   1342.925        0.1237         0.015      10
   8  -392.49124   1340.332        0.1935         0.055      10
   9    -392.501   1337.177         0.146         0.031      12
  10  -392.50233   1338.063         0.105         0.011      11
  11  -392.50706   1339.352         0.078         0.028      11
  12  -392.50614   1337.989        0.2124         0.047      12
  13  -392.51095   1337.389         0.109         0.055      10
  14  -392.50723   1336.312        0.4117        -0.009      10
  15  -392.51446   1337.094        0.0548          0.05      11
  16  -392.51296    1336.53        0.2138             0      10
  17   -392.5177   1336.949        0.1399         0.021      12
  18  -392.51841   1336.053        0.1238         0.003      12
  19  -392.52087   1335.413        0.0979         0.046      10
  20  -392.51908   1335.053        0.2467         0.019      11
  21  -392.52255   1335.389        0.1292         0.034      12
  22  -392.52127   1333.687        0.4243        -0.022      10
  23  -392.52572   1333.788        0.0743         0.052      11
  24  -392.52452   1331.929        0.4714         0.001      10
  25  -392.52885   1333.495        0.0935         0.034      11
  26  -392.52822   1332.151        0.2366        -0.003      10
  27  -392.53128   1332.246        0.1913         0.019      12
  28  -392.53193   1331.775        0.2214         0.022      12
  29  -392.53362   1331.799        0.0948         0.037      10
  30  -392.53421   1332.124          0.06         0.046      11
  31   -392.5358   1331.734        0.1518         0.028      12
  32  -392.53686    1331.03        0.1948         0.027      12
  33  -392.53871   1331.694        0.0721         0.052      11
  34  -392.54054   1332.497        0.1164         0.055      11
  35  -392.54247   1332.791        0.1369         0.052      10
  36  -392.54355   1332.292        0.2227         0.023      10
  37  -392.54666   1333.104        0.0584         0.052      11
  38  -392.54975   1333.584        0.0761          0.04      10
  39  -392.55465   1334.238        0.1915         0.035      10
  40  -392.56137   1332.714        0.1398         0.013      10
  41  -392.57078   1330.978        0.1382         0.007      10
  42  -392.57441   1330.978        0.1402         0.002      10
  43  -392.56274   1357.774        0.1411          -0.1      11
  44   -392.5839   1327.144        0.0892         0.042      10
  45  -392.58847   1326.748        0.0606         0.061      12
  46  -392.59509   1328.506        0.0546         0.052      10
  47  -392.60268   1330.857        0.0567         0.023      10
  48  -392.60882   1330.452        0.1186         0.036      10
  49  -392.60777   1329.916        0.3639             0      10
  50  -392.61351   1330.023        0.2369          0.07      10
  51  -392.61792   1328.586        0.1539         0.025      10
  52  -392.61752   1329.127        0.1796         0.045      10
  53  -392.62175    1329.43        0.1146         0.041      12
  54  -392.62026   1330.166        0.3018         0.061      10
  55   -392.6246    1329.39        0.0854         0.037      10
  56  -392.62623   1329.191        0.1373         0.047      10
  57  -392.62796   1329.151        0.0517         0.036      10
  58  -392.62515   1329.151          0.06         0.038      11
  59  -392.61514   1355.907        0.0599        -0.068      12
  60   -392.6266   1327.963        0.0074         0.048      10

VASP's OSZICAR for S1500, on the final 3×2×2 k-mesh:
       N       E                     dE             d eps       ncg     rms          rms(c)
DAV:   1    -0.392683776094E+03   -0.39268E+03   -0.64446E+00  2820   0.781E+00    0.406E+00
DAV:   2    -0.392639420505E+03    0.44356E-01   -0.25900E-01  3260   0.144E+00    0.245E+00
DAV:   3    -0.392626247767E+03    0.13173E-01   -0.11253E-01  3260   0.906E-01    0.765E-01
DAV:   4    -0.392630143284E+03   -0.38955E-02   -0.41088E-02  3190   0.455E-01    0.348E-01
DAV:   5    -0.392629459182E+03    0.68410E-03   -0.21678E-03  3260   0.117E-01    0.221E-01
DAV:   6    -0.392629236529E+03    0.22265E-03   -0.13270E-03  3290   0.799E-02    0.442E-02
DAV:   7    -0.392629230302E+03    0.62270E-05   -0.22776E-04  3360   0.383E-02    0.388E-02
DAV:   8    -0.392629224066E+03    0.62357E-05   -0.42952E-05  3160   0.188E-02
   1 F= -.39262922E+03 E0= -.39262922E+03  d E =-.119790E-10

S2500, as DFT relaxed it:
P1; a 7.983, b 9.110, c 10.693, α 65.7, β 72.4, γ 83.5
Be 0.754 0.601 0.867
Xe 0.208 0.279 0.540
Xe 0.617 0.174 0.728
Xe 0.127 0.353 0.125
Xe 0.423 0.905 0.177
Xe 0.974 0.919 0.502
Cl 0.716 0.523 0.327
Cl 0.116 0.794 0.849
Cl 0.843 0.597 0.426
Cl 0.853 0.767 0.919
Cl 0.460 0.827 0.562
Cl 0.665 0.153 0.319
Cl 0.518 0.649 0.934
Cl 0.585 0.352 0.178
Cl 0.920 0.117 0.985
Cl 0.387 0.599 0.630
Cl 0.931 0.910 0.152
Cl 0.902 0.480 0.779
Be has 3 Cl at 1.84–2.11 Å; Xe has 0 to 11 Cl at 3.57–4.56 Å; Cl–Cl contacts of 1.99–2.01 Å.

The relaxation of S2500 on the coarser k-mesh, printed by the script:
step   energy/eV  volume/Å³  force/(eV/Å)  pressure/GPa  cycles
   1  -195.72533    695.095        0.3411         0.015       8
   2   -195.7352    681.282        0.3434         0.113       9
   3  -195.76939    675.245        0.1294         0.059      10
   4  -195.76657    672.689        0.1398         0.051      10
   5  -195.77795    675.926         0.035         0.037      10
   6  -195.77923    675.299        0.0702         0.017      10
   7  -195.78049    674.411         0.023         0.045      10
   8  -195.78106    674.353        0.0226         0.052      11
   9  -195.78142    674.802         0.052         0.044      10
  10  -195.78199    675.516        0.0536         0.051      11
  11  -195.78245    675.352        0.0139         0.048      11

VASP's OSZICAR for S2500, on the final 3×3×3 k-mesh:
       N       E                     dE             d eps       ncg     rms          rms(c)
DAV:   1    -0.195813226516E+03   -0.19581E+03   -0.32188E+00  2504   0.767E+00    0.289E+00
DAV:   2    -0.195786969912E+03    0.26257E-01   -0.10668E-01  2928   0.133E+00    0.172E+00
DAV:   3    -0.195781988828E+03    0.49811E-02   -0.64356E-02  2872   0.918E-01    0.391E-01
DAV:   4    -0.195783119788E+03   -0.11310E-02   -0.17657E-02  2768   0.446E-01    0.235E-01
DAV:   5    -0.195782880121E+03    0.23967E-03   -0.93432E-04  2912   0.107E-01    0.139E-01
DAV:   6    -0.195782834885E+03    0.45236E-04   -0.53939E-04  2968   0.742E-02    0.287E-02
DAV:   7    -0.195782844281E+03   -0.93956E-05   -0.91293E-05  3024   0.327E-02    0.257E-02
DAV:   8    -0.195782843895E+03    0.38596E-06   -0.12866E-05  2256   0.126E-02
   1 F= -.19578284E+03 E0= -.19578284E+03  d E =-.549519E-14

S3000, as DFT relaxed it:
P1; a 9.866, b 10.616, c 13.673, α 108.6, β 102.7, γ 98.2
Be 0.704 0.905 0.877
Be 0.850 0.152 0.976
Xe 0.131 0.566 0.815
Xe 0.095 0.737 0.375
Xe 0.248 0.875 0.702
Xe 0.705 0.363 0.702
Xe 0.894 0.638 0.042
Xe 0.470 0.453 0.977
Xe 0.537 0.897 0.499
Xe 0.348 0.107 0.032
Xe 0.552 0.219 0.368
Xe 0.338 0.793 0.147
Cl 0.908 0.973 0.969
Cl 0.148 0.409 0.194
Cl 0.335 0.513 0.619
Cl 0.915 0.512 0.513
Cl 0.358 0.501 0.254
Cl 0.368 0.522 0.481
Cl 0.984 0.369 0.413
Cl 0.335 0.247 0.716
Cl 0.729 0.490 0.247
Cl 0.944 0.166 0.502
Cl 0.002 0.270 0.931
Cl 0.662 0.077 0.856
Cl 0.939 0.017 0.564
Cl 0.979 0.154 0.771
Cl 0.845 0.764 0.652
Cl 0.847 0.271 0.115
Cl 0.295 0.149 0.557
Cl 0.560 0.775 0.889
Cl 0.135 0.013 0.312
Cl 0.771 0.020 0.199
Cl 0.693 0.739 0.732
Cl 0.141 0.179 0.272
Cl 0.739 0.875 0.260
Cl 0.668 0.642 0.346
Be has 4 Cl at 1.91–2.16 Å; Xe has 0 to 12 Cl at 3.30–4.58 Å; Cl–Cl contacts of 2.00–2.08 Å.

The relaxation of S3000 on the coarser k-mesh, printed by the script:
step   energy/eV  volume/Å³  force/(eV/Å)  pressure/GPa  cycles
   1  -390.61294   1338.636        0.6513         -0.05      26
   2  -390.65078   1312.039        0.6392         0.055      30
   3  -390.81991   1300.894        0.4861         0.041      23
   4  -390.92664   1292.599        0.3826         0.061      21
   5  -391.01861   1289.128        0.3267         0.073      23
   6  -391.07959   1287.035        0.6366         0.138      24
   7  -391.13619   1286.009         0.605         0.105      17
   8  -391.21696   1282.939        0.7261          0.06      16
   9  -391.28262   1279.322        0.8322         0.042      14
  10  -391.32567   1277.575        0.8123        -0.066      14
  11  -391.37865   1275.078        0.9477        -0.018      14
  12  -391.47592   1275.909        1.0807        -0.004      14
  13  -391.58996   1276.603        1.2279         0.052      11
  14  -391.69859   1277.958        1.4888         0.152      12
  15   -391.8382   1283.055        1.3808         0.236      10
  16  -392.01969   1288.355        1.0548         0.103      10
  17  -392.12917    1299.22        0.9109         0.071      11
  18  -392.25543   1303.927         0.737         0.098      10
  19  -392.34001   1307.927           0.6         0.143      10
  20  -392.39866    1310.29        0.7926         0.149      10
  21  -392.48123    1311.34        0.4036         0.177      10
  22  -392.55501   1305.126        0.3694         0.106      10
  23  -392.60702   1297.406        0.6364         0.124      10
  24  -392.64404   1297.224        0.4834        -0.014      10
  25  -392.68444   1301.677        0.3178        -0.004      10
  26  -392.68917   1308.191        0.5753         0.019      12
  27  -392.71102   1307.448         0.828        -0.009      10
  28  -392.72849   1302.797        0.6343         0.145      10
  29  -392.73708   1301.181        0.3011         0.028      10
  30  -392.74196   1302.074        0.5727        -0.095      10
  31  -392.75615   1303.334         0.397         0.189      10
  32  -392.79143   1306.116        0.4214         -0.04      10
  33  -392.81205   1301.133        0.2334         0.022      10
  34  -392.82883   1301.282        0.1916         0.074      10
  35  -392.83724   1303.183        0.2925         0.036      11
  36  -392.85539    1302.32        0.2319         0.023      10
  37  -392.85178   1299.532        0.2704         0.104      10
  38  -392.87455   1298.171        0.2477         0.037      10
  39  -392.87623   1298.609        0.2332         0.112      10
  40  -392.88349   1298.579        0.1663         0.066      10
  41  -392.87829   1298.637        0.3387         0.036      10
  42  -392.87954   1298.637        0.3357         0.034      10
  43  -392.86575   1324.774        0.3271        -0.079       9
  44  -392.90609   1293.324        0.0587         0.054      10
  45  -392.91206   1293.333        0.0882         0.055      12
  46  -392.91965   1294.063        0.0818         0.046      10
  47  -392.92535    1293.05        0.0601         0.032      10
  48  -392.93014   1290.043        0.0763         0.026      11
  49  -392.93212   1288.575        0.1102         0.057      12
  50  -392.93392   1288.886        0.0584          0.05      10
  51  -392.93526   1288.744        0.0237         0.052      12

VASP's OSZICAR for S3000, on the final 3×3×2 k-mesh:
       N       E                     dE             d eps       ncg     rms          rms(c)
DAV:   1    -0.392991406283E+03   -0.39299E+03   -0.65611E+00  3448   0.788E+00    0.404E+00
DAV:   2    -0.392942162075E+03    0.49244E-01   -0.21603E-01  4000   0.133E+00    0.241E+00
DAV:   3    -0.392934246598E+03    0.79155E-02   -0.13166E-01  3832   0.889E-01    0.630E-01
DAV:   4    -0.392935662380E+03   -0.14158E-02   -0.27872E-02  3928   0.435E-01    0.323E-01
DAV:   5    -0.392935317914E+03    0.34447E-03   -0.27855E-03  3944   0.125E-01    0.193E-01
DAV:   6    -0.392935267647E+03    0.50267E-04   -0.95558E-04  4048   0.727E-02    0.529E-02
DAV:   7    -0.392935264605E+03    0.30422E-05   -0.16782E-04  4008   0.389E-02    0.320E-02
DAV:   8    -0.392935266251E+03   -0.16466E-05   -0.66255E-05  3656   0.188E-02
   1 F= -.39293527E+03 E0= -.39293527E+03  d E =-.132875E-21

S3500, as DFT relaxed it:
P1; a 7.405, b 8.590, c 10.724, α 95.9, β 105.1, γ 92.2
Be 0.326 0.144 0.598
Xe 0.903 0.772 0.149
Xe 0.961 0.190 0.980
Xe 0.806 0.909 0.497
Xe 0.896 0.378 0.360
Xe 0.981 0.637 0.791
Cl 0.387 0.525 0.219
Cl 0.382 0.910 0.098
Cl 0.547 0.103 0.177
Cl 0.490 0.363 0.001
Cl 0.161 0.243 0.689
Cl 0.600 0.284 0.656
Cl 0.285 0.043 0.430
Cl 0.348 0.658 0.374
Cl 0.493 0.550 0.903
Cl 0.374 0.002 0.763
Cl 0.567 0.832 0.773
Cl 0.493 0.457 0.542
Be has 4 Cl at 1.86–2.22 Å; Xe has 6 to 11 Cl at 3.48–4.56 Å; Cl–Cl contacts of 2.00–2.07 Å.

The relaxation of S3500 on the coarser k-mesh, printed by the script:
step   energy/eV  volume/Å³  force/(eV/Å)  pressure/GPa  cycles
   1  -194.46908    664.208        0.6123         0.024      19
   2  -194.49289    651.007        0.6301         0.135      16
   3  -194.60324    639.933        0.5479         0.123      19
   4  -194.69267    628.306        0.3917         0.212      16
   5   -194.7801    621.629        0.4979         0.247      14
   6  -194.85716    617.745        0.6968         0.191      14
   7   -194.9596    615.778        0.9241         0.141      12
   8    -195.052    616.686        1.2347         0.063      10
   9   -195.1612    630.642        1.3567        -0.316      10
  10  -195.29849    645.011        1.4622        -0.549      10
  11   -195.5206    658.141         1.267        -0.424      10
  12  -195.61967    660.829        0.8699        -0.205      12
  13  -195.64725    658.051        0.5957         0.078      12
  14  -195.66312    652.383        0.3734         0.061      10
  15  -195.64115     646.68        0.4696         0.028      10
  16  -195.68603    647.476        0.3339         0.068      10
  17  -195.65209    649.913        0.7072        -0.051      10
  18   -195.6946    651.303        0.2869         0.145      10
  19  -195.68192    651.712        0.5358        -0.125      10
  20  -195.69544    647.269        0.3756          0.05      10
  21  -195.70126    648.534        0.4655        -0.051      10
  22  -195.71439    650.617        0.2724         0.015      10
  23   -195.7195    649.152        0.1223         0.041      10
  24  -195.72669    649.712        0.1068         0.027      10
  25  -195.73345    650.482        0.2108        -0.014      10
  26  -195.74647    651.454        0.2721         -0.01      10
  27  -195.76048    652.852        0.3071        -0.037      10
  28  -195.77586    654.194        0.2822        -0.019      10
  29  -195.78813    655.078        0.2005         0.016      10
  30  -195.80272     656.44        0.2331         0.003      10
  31  -195.79691    656.236        0.4757          0.23      10
  32  -195.81989    654.986         0.159        -0.005      10
  33   -195.8079    652.012        0.4472         0.029      10
  34  -195.81022    649.438        0.4775         0.268      10
  35  -195.83531    652.245           0.2         0.025      10
  36  -195.82626    650.828        0.3608         0.177      10
  37  -195.84212    652.383        0.1724         0.048      10
  38  -195.84211    652.383        0.1721         0.042      10
  39  -195.83622    665.515        0.1784        -0.069       9
  40   -195.8509    648.791        0.0892         0.037      10
  41  -195.85387     649.94        0.0489         0.043      10
  42   -195.8555    650.618        0.0404         0.044      11
  43  -195.85705    650.792        0.0334         0.054      10
  44  -195.85838    651.395        0.0985         0.068      11
  45  -195.86006    651.776        0.0369         0.052      10
  46   -195.8614    651.982        0.0302         0.058      10
  47  -195.86266    652.398        0.0259         0.034      10
  48  -195.86285    652.614        0.0711         0.025      10
  49  -195.86504     653.07        0.0388         0.036      11
  50  -195.86526    653.986        0.0431         0.032      10
  51  -195.86674    653.401        0.0316         0.041      10
  52  -195.86498    654.412         0.041         0.042      10
  53  -195.86736    653.768         0.007         0.046      10

VASP's OSZICAR for S3500, on the final 5×4×4 k-mesh:
       N       E                     dE             d eps       ncg     rms          rms(c)
DAV:   1    -0.195897850809E+03   -0.19590E+03   -0.32932E+00  7810   0.743E+00    0.285E+00
DAV:   2    -0.195871012334E+03    0.26838E-01   -0.11980E-01  9610   0.133E+00    0.170E+00
DAV:   3    -0.195866869710E+03    0.41426E-02   -0.67543E-02  9230   0.826E-01    0.536E-01
DAV:   4    -0.195867531393E+03   -0.66168E-03   -0.10908E-02  9300   0.381E-01    0.221E-01
DAV:   5    -0.195867421159E+03    0.11023E-03   -0.15444E-03  9430   0.126E-01    0.114E-01
DAV:   6    -0.195867398448E+03    0.22711E-04   -0.29931E-04  9570   0.611E-02    0.315E-02
DAV:   7    -0.195867395692E+03    0.27559E-05   -0.65343E-05  9620   0.326E-02    0.169E-02
DAV:   8    -0.195867393792E+03    0.19002E-05   -0.23610E-05  9590   0.169E-02
   1 F= -.19586739E+03 E0= -.19586739E+03  d E =-.325970E-11

S3800, as DFT relaxed it:
P1; a 7.388, b 7.708, c 11.474, α 76.5, β 87.4, γ 81.3
Be 0.967 0.263 0.356
Xe 0.139 0.993 0.021
Xe 0.396 0.339 0.650
Xe 0.385 0.650 0.316
Xe 0.350 0.472 0.998
Xe 0.265 0.858 0.670
Cl 0.751 0.440 0.859
Cl 0.678 0.065 0.173
Cl 0.725 0.744 0.543
Cl 0.992 0.418 0.771
Cl 0.192 0.160 0.305
Cl 0.963 0.722 0.454
Cl 0.591 0.953 0.924
Cl 0.844 0.503 0.081
Cl 0.859 0.268 0.509
Cl 0.793 0.943 0.803
Cl 0.899 0.552 0.243
Cl 0.710 0.156 0.323
Be has 2 Cl at 1.86–1.90 Å; Xe has 3 to 7 Cl at 3.27–4.31 Å; Cl–Cl contacts of 2.00–2.05 Å.

The relaxation of S3800 on the coarser k-mesh, printed by the script:
step   energy/eV  volume/Å³  force/(eV/Å)  pressure/GPa  cycles
   1  -194.04753    658.829         1.068        -0.127      20
   2  -194.05895    645.737        1.0594        -0.009      12
   3  -194.31562     649.78        1.0891        -0.117      22
   4  -194.57745    654.485         1.276        -0.262      22
   5  -194.84776    659.281        1.5653        -0.429      14
   6  -195.15762    663.906        1.7478        -0.504      12
   7   -195.3599    658.538        1.7295        -0.257      11
   8   -195.4836    649.107        1.4887        -0.202      10
   9  -195.57307        651         1.375        -0.252      11
  10   -195.6373    653.737        0.6617        -0.036      11
  11  -195.65116    659.297        0.6932         -0.22      10
  12  -195.65508    669.226        0.7781        -0.165      12
  13  -195.69211    669.998        0.7063        -0.039      10
  14  -195.68146     664.02        0.7495        -0.366      10
  15   -195.7238    659.659         0.512         0.057      10
  16  -195.71585    652.224        0.6089        -0.075      10
  17  -195.75803    653.556        0.5577        -0.253      10
  18   -195.7809    648.002        0.6431        -0.251      10
  19   -195.8028    646.774         0.354        -0.024      10
  20  -195.83095    646.803        0.2214        -0.019      10
  21  -195.84998    644.495        0.4318        -0.234      10
  22  -195.85331    640.303        0.5735        -0.065      10
  23  -195.88329    646.795        0.2784         0.018       9
  24  -195.89647     642.84        0.3254         -0.05      10
  25  -195.90733    644.155        0.2055         0.004      10
  26  -195.91871    644.184         0.315        -0.129      10
  27  -195.91988    643.483        0.2439         0.066      10
  28  -195.92694    642.199        0.2389         0.061      10
  29  -195.92758    642.975        0.3283        -0.098      11
  30  -195.93558    639.261        0.1528         0.041      10
  31  -195.93872    641.975        0.2013        -0.038      10
  32  -195.94181    641.143        0.1528         0.004      10
  33   -195.9421    637.876         0.151         0.056      10
  34  -195.94505    638.867        0.0951         0.008      10
  35   -195.9439    639.989        0.1671         0.065      10
  36  -195.94871    638.927        0.1568        -0.003      12
  37  -195.94951    637.194        0.1476         0.088      10
  38  -195.95193    636.173        0.1226         0.042      10
  39  -195.95232    634.397         0.156          0.05      12
  40  -195.95497    635.866        0.0522         0.022      11
  41  -195.95646    634.216        0.0941         0.051       9
  42  -195.95636    634.216        0.0952         0.048      11
  43   -195.9507    646.983         0.083        -0.069       9
  44  -195.96162    631.471        0.0443         0.049      10
  45  -195.96842     628.37        0.0911         0.047      10
  46     -195.97    624.208        0.2584         0.057      10
  47  -195.97583    628.395        0.1088         0.057      10
  48  -195.97068    628.181        0.2394         0.045      10
  49  -195.98055    629.471        0.0883         0.033      11
  50  -195.98111    627.212        0.0875         0.043      10
  51  -195.98393    627.948        0.0481         0.052      10
  52  -195.98405    627.894        0.0272         0.043      12
  53  -195.98469    627.911         0.017         0.045      11

VASP's OSZICAR for S3800, on the final 3×3×2 k-mesh:
       N       E                     dE             d eps       ncg     rms          rms(c)
DAV:   1    -0.196021366223E+03   -0.19602E+03   -0.33309E+00  1840   0.768E+00    0.283E+00
DAV:   2    -0.195989950292E+03    0.31416E-01   -0.13586E-01  2192   0.149E+00    0.171E+00
DAV:   3    -0.195984114826E+03    0.58355E-02   -0.77620E-02  2088   0.979E-01    0.563E-01
DAV:   4    -0.195985147703E+03   -0.10329E-02   -0.18498E-02  2112   0.482E-01    0.249E-01
DAV:   5    -0.195984827033E+03    0.32067E-03   -0.19209E-03  2160   0.144E-01    0.132E-01
DAV:   6    -0.195984727074E+03    0.99960E-04   -0.46615E-04  2160   0.807E-02    0.370E-02
DAV:   7    -0.195984707304E+03    0.19770E-04   -0.15205E-04  2208   0.473E-02    0.274E-02
DAV:   8    -0.195984699656E+03    0.76473E-05   -0.45332E-05  2168   0.249E-02    0.223E-02
DAV:   9    -0.195984690821E+03    0.88350E-05   -0.72740E-06  1592   0.170E-02    0.638E-03
DAV:  10    -0.195984684584E+03    0.62371E-05   -0.14254E-05  1864   0.225E-02    0.109E-02
DAV:  11    -0.195984684647E+03   -0.63255E-07   -0.11805E-05  1472   0.111E-02
   1 F= -.19598468E+03 E0= -.19598468E+03  d E =-.630313E-14
